# A shear to the peak of the stress for F1-1: AlCrGaAgBr8O

Its self-consistent runs, the preliminary ones and those for corrections included. Energies and band edges depend on the cutoff and k-points, and different programs and functionals share no zero. A gap that is reported also takes in k-points off these meshes
| Program | Functional | Cutoff (eV) | Cell | Å³/atom | k-points | Energy (eV) | Band edges on its mesh (eV) | Pressure (GPa) | Largest force (eV/Å) |
| --- | --- | --- | --- | --- | --- | --- | --- | --- | --- |
| Our DFT code | r2scan+rvv10 (spin) | 500 | Ag2Ga2Al2Cr2O2Br16 | 29.402 | 10 | −76451.43967 | 2.2044 4.0444 | −0.069 | 0.0593 |
| Our DFT code | r2scan+rvv10 (spin) | 500 | Ag2Ga2Al2Cr2O2Br16 | 29.314 | 10 | −76451.44155 | 2.2410 4.0763 | −0.000 | 0.0013 |
| Our DFT code | r2scan+rvv10 (spin) | 500 | Ag2Ga2Al2Cr2O2Br16 | 29.314 | 31 | −76451.44184 | 2.2410 4.0843 | −0.001 | 0.0013 |
| Our DFT code | r2scan+rvv10 (spin) | 500 | Ag2Ga2Al2Cr2O2Br16 | 29.314 | 13 | −76451.43820 | 2.2381 4.0795 | 0.008 | 0.0005 |
| Our DFT code | r2scan+rvv10 (spin) | 500 | Ag2Ga2Al2Cr2O2Br16 | 29.607 | 13 | −76451.43416 | 2.1441 3.9828 | −0.114 | 0.0020 |
| Our DFT code | r2scan+rvv10 (spin) | 500 | Ag2Ga2Al2Cr2O2Br16 | 29.607 | 13 | −76451.43461 | 2.1386 3.9807 | −0.095 | 0.0010 |
| Our DFT code | r2scan+rvv10 (spin) | 500 | Ag2Ga2Al2Cr2O2Br16 | 29.607 | 13 | −76451.43478 | 2.1379 3.9709 | −0.092 | 0.0004 |
| Our DFT code | r2scan+rvv10 (spin) | 500 | Ag2Ga2Al2Cr2O2Br16 | 29.314 | 13 | −76451.43581 | 2.2380 4.0771 | 0.017 | 0.0006 |
| Our DFT code | r2scan+rvv10 (spin) | 500 | Ag2Ga2Al2Cr2O2Br16 | 29.314 | 13 | −76451.43696 | 2.2406 4.0833 | 0.014 | 0.0015 |
| Our DFT code | r2scan+rvv10 (spin) | 500 | Ag2Ga2Al2Cr2O2Br16 | 29.320 | 13 | −76451.43844 | 2.2361 4.0787 | 0.001 | 0.0011 |
| Our DFT code | r2scan+rvv10 (spin) | 500 | Ag2Ga2Al2Cr2O2Br16 | 29.340 | 13 | −76451.39043 | 2.2526 4.1034 | 0.033 | 0.0020 |
| Our DFT code | r2scan+rvv10 (spin) | 500 | Ag2Ga2Al2Cr2O2Br16 | 29.446 | 13 | −76451.39092 | 2.2145 4.0615 | −0.000 | 0.0014 |
| Our DFT code | r2scan+rvv10 (spin) | 500 | Ag2Ga2Al2Cr2O2Br16 | 29.613 | 13 | −76451.26497 | 2.1983 4.0529 | 0.043 | 0.0014 |
| Our DFT code | r2scan+rvv10 (spin) | 500 | Ag2Ga2Al2Cr2O2Br16 | 29.746 | 13 | −76451.26582 | 2.1514 3.9985 | 0.008 | 0.0013 |
| Our DFT code | r2scan+rvv10 (spin) | 500 | Ag2Ga2Al2Cr2O2Br16 | 29.774 | 13 | −76451.26574 | 2.1414 3.9881 | −0.000 | 0.0009 |
| Our DFT code | r2scan+rvv10 (spin) | 500 | Ag2Ga2Al2Cr2O2Br16 | 30.104 | 13 | −76451.11862 | 2.0928 3.9266 | 0.016 | 0.0006 |
| Our DFT code | r2scan+rvv10 (spin) | 500 | Ag2Ga2Al2Cr2O2Br16 | 30.149 | 13 | −76451.12071 | 2.0863 3.9087 | −0.000 | 0.0022 |
| Our DFT code | r2scan+rvv10 (spin) | 500 | Ag2Ga2Al2Cr2O2Br16 | 30.137 | 13 | −76451.12439 | 2.1209 3.9177 | −0.007 | 0.0008 |
| Our DFT code | r2scan+rvv10 (spin) | 500 | Ag2Ga2Al2Cr2O2Br16 | 30.087 | 13 | −76451.12813 | 2.1927 3.9416 | 0.008 | 0.0016 |
| Our DFT code | r2scan+rvv10 (spin) | 500 | Ag2Ga2Al2Cr2O2Br16 | 30.065 | 13 | −76451.13062 | 2.2973 3.9654 | 0.048 | 0.0010 |
| Our DFT code | r2scan+rvv10 (spin) | 500 | Ag2Ga2Al2Cr2O2Br16 | 30.122 | 13 | −76451.13064 | 2.2129 3.9391 | 0.001 | 0.0021 |
| Our DFT code | r2scan+rvv10 (spin) | 500 | Ag2Ga2Al2Cr2O2Br16 | 30.133 | 13 | −76451.13153 | 2.2265 3.9380 | 0.004 | 0.0027 |
| Our DFT code | r2scan+rvv10 (spin) | 500 | Ag2Ga2Al2Cr2O2Br16 | 30.166 | 13 | −76451.13235 | 2.2358 3.9308 | −0.002 | 0.0006 |
| Our DFT code | r2scan+rvv10 (spin) | 500 | Ag2Ga2Al2Cr2O2Br16 | 30.151 | 13 | −76451.13201 | 2.2309 3.9341 | −0.001 | 0.0017 |
| Our DFT code | r2scan+rvv10 (spin) | 500 | Ag2Ga2Al2Cr2O2Br16 | 29.610 | 13 | −76451.33438 | 2.1753 4.0231 | −0.006 | 0.0017 |
| Our DFT code | r2scan+rvv10 (spin) | 500 | Ag2Ga2Al2Cr2O2Br16 | 29.594 | 13 | −76451.33442 | 2.1811 4.0291 | −0.000 | 0.0016 |
| Our DFT code | r2scan+rvv10 (spin) | 500 | Ag2Ga2Al2Cr2O2Br16 | 29.939 | 13 | −76451.19194 | 2.1129 3.9558 | 0.008 | 0.0010 |
| Our DFT code | r2scan+rvv10 (spin) | 500 | Ag2Ga2Al2Cr2O2Br16 | 29.964 | 13 | −76451.19211 | 2.1053 3.9452 | 0.001 | 0.0020 |
| Our DFT code | r2scan+rvv10 (spin) | 500 | Ag2Ga2Al2Cr2O2Br16 | 29.966 | 13 | −76451.19223 | 2.1068 3.9446 | −0.003 | 0.0025 |
| Our DFT code | r2scan+rvv10 (spin) | 500 | Ag2Ga2Al2Cr2O2Br16 | 29.949 | 13 | −76451.19247 | 2.1158 3.9513 | −0.002 | 0.0009 |
| Our DFT code | r2scan+rvv10 (spin) | 500 | Ag2Ga2Al2Cr2O2Br16 | 29.862 | 13 | −76451.22919 | 2.1267 3.9690 | −0.002 | 0.0004 |
| Our DFT code | r2scan+rvv10 (spin) | 500 | Ag2Ga2Al2Cr2O2Br16 | 30.037 | 13 | −76451.15668 | 2.1092 3.9349 | −0.003 | 0.0020 |
| Our DFT code | r2scan+rvv10 (spin) | 500 | Ag2Ga2Al2Cr2O2Br16 | 30.015 | 13 | −76451.15710 | 2.1207 3.9440 | 0.000 | 0.0018 |
